# Excerpts of the magnetic runs: Nb2V6SnO21

The nominal charges in Nb2V6SnO21 are Nb +5, V +5, Sn +2 and O -2.

Starting structure, polymorph F1 (state F1-1), as r²SCAN+rVV10 relaxed it
atoms  volume (Å³ an atom)
60     10.803

Our DFT code, linear response in r²SCAN+U, polymorph F1, in a first state, with U in = V 4.0 eV, cell repeated 1×1×1
Crystal: 60 atoms, lattice volume = 648.178 Å³
V (atom 42 and its equivalents): n₀ = 3.0717, χ₀ = -0.5665 eV⁻¹, χ = -0.1312 eV⁻¹, U = 5.859 eV
V (atom 43 and its equivalents): n₀ = 3.0520, χ₀ = -0.5594 eV⁻¹, χ = -0.1310 eV⁻¹, U = 5.847 eV
V (atom 46 and its equivalents): n₀ = 3.0629, χ₀ = -0.3855 eV⁻¹, χ = -0.1271 eV⁻¹, U = 5.276 eV
V (atom 47 and its equivalents): n₀ = 3.0643, χ₀ = -0.3772 eV⁻¹, χ = -0.1247 eV⁻¹, U = 5.366 eV
V (atom 48 and its equivalents): n₀ = 3.0810, χ₀ = -0.5649 eV⁻¹, χ = -0.1321 eV⁻¹, U = 5.802 eV
V (atom 49 and its equivalents): n₀ = 3.0742, χ₀ = -0.5463 eV⁻¹, χ = -0.1308 eV⁻¹, U = 5.817 eV

Our DFT code, linear response in r²SCAN+U, polymorph F1, in the lowest state of the search below, with U in = V 5.66 eV, cell repeated 1×1×1
Crystal: 60 atoms, lattice volume = 648.178 Å³
V (atom 42 and its equivalents): n₀ = 3.0212, χ₀ = -0.5534 eV⁻¹, χ = -0.1306 eV⁻¹, U = 5.849 eV
V (atom 43 and its equivalents): n₀ = 3.0019, χ₀ = -0.5480 eV⁻¹, χ = -0.1305 eV⁻¹, U = 5.840 eV
V (atom 46 and its equivalents): n₀ = 3.0034, χ₀ = -0.3676 eV⁻¹, χ = -0.1255 eV⁻¹, U = 5.248 eV
V (atom 47 and its equivalents): n₀ = 3.0067, χ₀ = -0.3588 eV⁻¹, χ = -0.1231 eV⁻¹, U = 5.339 eV
V (atom 48 and its equivalents): n₀ = 3.0317, χ₀ = -0.5497 eV⁻¹, χ = -0.1316 eV⁻¹, U = 5.778 eV
V (atom 49 and its equivalents): n₀ = 3.0249, χ₀ = -0.5307 eV⁻¹, χ = -0.1302 eV⁻¹, U = 5.797 eV

U by element, polymorph F1. The U used comes from the state before the last search, as the mean over that element's sites, and the last column is how far it moves when recalculated in that search's lowest state
element  U used (eV)  from             change (eV)
V        5.66         linear response  -0.02

Occupation-matrix control in r²SCAN+U, polymorph F1, V with 0 electrons on eight of the cell's twelve V ions, over which the whole cell's energy is shared, while the others start as they last ended: 1 of 1 starts converged (the shell has 1 high-spin filling), and the lowest 1 are listed
start           above lowest (eV an ion)  gap (eV)  moments (μB)
↑ none, ↓ none  0.0000                    2.40      O |m| 0.00 to 0.14 V |m| 0.00 to 0.80

Occupation-matrix control in r²SCAN+U, polymorph F1, V with 1 electrons on four of the cell's twelve V ions, over which the whole cell's energy is shared, while the others start as they last ended: 5 of 5 starts converged (the shell has 5 high-spin fillings), and the lowest 5 are listed
start            above lowest (eV an ion)  gap (eV)  moments (μB)
↑ yz, ↓ none     0.0000                    2.40      O |m| 0.00 to 0.14 V |m| 0.01 to 0.80
↑ x2-y2, ↓ none  0.0000                    2.40      O |m| 0.00 to 0.14 V |m| 0.01 to 0.80
↑ xz, ↓ none     0.2905                    1.89      O |m| 0.00 to 0.11 V |m| 0.01 to 0.81
↑ xy, ↓ none     0.2995                    1.99      O |m| 0.00 to 0.13 V |m| 0.02 to 0.79
↑ z2, ↓ none     0.2995                    2.00      O |m| 0.00 to 0.13 V |m| 0.02 to 0.79

Our DFT code, U-ramping in r²SCAN+U, polymorph F1 (some columns)
ramp step   1: up U = 0.0000 eV  F+E_penalty+E_count = -89258.13056133 eV  (n_scf = 21, accepted)
ramp step   2: up U = 0.2500 eV  F+E_penalty+E_count = -89255.11377264 eV  (n_scf = 13, accepted)
ramp step   3: up U = 0.5000 eV  F+E_penalty+E_count = -89252.10845287 eV  (n_scf = 14, accepted)
ramp step   4: up U = 1.0000 eV  F+E_penalty+E_count = -89246.12914294 eV  (n_scf = 16, accepted)
ramp step   5: up U = 1.5000 eV  F+E_penalty+E_count = -89240.18751249 eV  (n_scf = 16, accepted)
ramp step   6: up U = 2.2500 eV  F+E_penalty+E_count = -89231.33832048 eV  (n_scf = 18, accepted)
ramp step   7: up U = 3.0000 eV  F+E_penalty+E_count = -89222.55923295 eV  (n_scf = 18, accepted)
ramp step   8: up U = 3.7500 eV  F+E_penalty+E_count = -89213.84721978 eV  (n_scf = 19, accepted)
ramp step   9: up U = 4.5000 eV  F+E_penalty+E_count = -89205.20162356 eV  (n_scf = 20, accepted)
ramp step  10: up U = 5.2500 eV  F+E_penalty+E_count = -89196.62330881 eV  (n_scf = 20, accepted)
ramp step  11: up U = 5.6600 eV  F+E_penalty+E_count = -89191.96294481 eV  (n_scf = 19, accepted)

The routes to the ground state at that U, polymorph F1. Each is named for its start, which the run is free to leave. The fillings tried have the nominal charge's count of electrons, or one within an electron of it. Where none of them beat the state that the search began with, an element's lowest filling is that state's
route                          E (eV)        gap (eV)  moments (μB)
lowest of all                  -89191.96294  2.396     O |m| 0.00 to 0.14 V |m| 0.01 to 0.80
each element's lowest filling  -89191.96294  2.397     O |m| 0.00 to 0.14 V |m| 0.01 to 0.80
Our code's search              -89191.96294  2.396     O |m| 0.00 to 0.14 V |m| 0.01 to 0.80
U-ramping                      -89191.96294  2.396     O |m| 0.00 to 0.14 V |m| 0.01 to 0.80

Unlike fillings after relaxation of the cell and atoms in r²SCAN+U+D4, polymorph F1. The spin orders are calculated on filling 1
state      atoms  volume (Å³ an atom)  space group  E (eV)        gap (eV)  moments (μB)
filling 1  60     10.843               P-1          -89197.36076  2.234     O |m| 0.00 to 0.15 V |m| 0.01 to 0.85
filling 2  60     10.752               P-1          -89197.53151  2.138     O |m| 0.00 to 0.12 V |m| 0.02 to 0.88

The same in HSE06+D4, polymorph F1
state      E (eV)        gap (eV)  moments (μB)
filling 2  -89073.26696  2.664     V |m| 0.01 to 0.81
filling 1  -89073.58442  2.453     V |m| 0.00 to 0.77

The primitive cell to which the supercells and wavevectors below refer, and its spins, polymorph F1
a =   7.2236  -0.0135  -0.0042  (Å; length 7.224)
b =   1.5586   8.6917   0.0039  (Å; length 8.830)
c =   2.1617   2.4601  10.3588  (Å; length 10.864)
element  fractional position   moment (μB)
V        0.6953 0.0189 0.6641  +0.85
V        0.2019 0.9939 0.6621  +0.83
V        0.3053 0.9817 0.3356  +0.85
V        0.7987 0.0066 0.3376  +0.83

Collinear spin orders in r²SCAN+U, polymorph F1: the lowest 14 of 33, each against parallel spins in its own supercell (rows of the matrix on the primitive cell)
supercell    spins     above parallel (meV a primitive cell)  gap (eV)
100/010/002  uuuudddd  0.125                                  2.28
100/020/001  udduduud  0.543                                  2.29
100/011/002  udduduud  0.639                                  2.30
101/010/002  uuuudddd  4.278                                  2.39
110/020/001  udduduud  4.687                                  2.39
101/011/002  udduduud  4.705                                  2.38
200/010/001  udduduud  5.521                                  2.39
101/010/002  udduduud  5.525                                  2.40
101/011/002  uuuudddd  5.666                                  2.40
110/020/001  uuuudddd  5.666                                  2.41
100/010/002  udduduud  9.439                                  2.42
100/010/001  uddu      9.449                                  2.43
100/011/002  uuuudddd  9.507                                  2.42
100/020/001  uuuudddd  9.537                                  2.43

The order that is called the lowest from here on, polymorph F1
uuuu in 100/010/001

Heisenberg fit, E = −Σ J s·s′ over pairs of unit spins within 9.25 Å, polymorph F1: 33 orders, rms energy 13.344 meV, rms miss of an order that is left out 0.459 meV
pair  distance (Å)  pairs a cell  J (meV)         error (meV)
V–V   3.50–3.50     2             3.239           0.047
V–V   3.61–3.62     4             1.207           0.029
V–V   4.97–5.00     2             -0.044          0.065
V–V   5.07–5.11     2             -0.011          0.066
V–V   7.22–7.23     5             0.031           0.020
V–V   7.36–7.36     1             not determined
V–V   7.47–7.47     2             0.004           0.034
V–V   8.00–8.05     4             0.006           0.018
V–V   8.54–8.54     1             not determined
V–V   8.63–8.63     2             not determined
V–V   8.72–8.75     4             not determined
V–V   8.83–8.83     4             not determined
V–V   8.92–8.92     1             not determined
V–V   9.15–9.15     3             not determined

Our DFT code, HSE06, polymorph F1, the lowest order, run in supercell 100/010/002
Crystal: 120 atoms, lattice volume = 1301.172 Å³
Magnetization: 8.0000 μB (492.0000 up, 484.0000 down)
Absolute magnetization: 10.4915 μB (∫|ρ↑−ρ↓|, with the PAW one-centre terms)
E sigma→0 (E₀):  -178124.680359 eV

Our DFT code, HSE06, polymorph F1, a rival (uuuudddd in 100/010/002), run in supercell 100/010/002
Crystal: 120 atoms, lattice volume = 1301.172 Å³
Magnetization: 0.0000 μB (488.0000 up, 488.0000 down)
Absolute magnetization: 10.4742 μB (∫|ρ↑−ρ↓|, with the PAW one-centre terms)
E sigma→0 (E₀):  -178124.680335 eV

That rival above the lowest order, polymorph F1. It is the closest among the orders that fit one supercell with the lowest, kept their moments before the hybrid and differ from it in the fitted pairs' alignments. The hybrid's difference is rounded to a hundredth of a meV
functional  meV a primitive cell
r²SCAN+U    0.125
HSE06       0.010

Classical Monte Carlo on the fitted couplings, without anisotropy, polymorph F1. Those that aren't determined keep the damped fit's own values. The order parameter m is the root of the spins' share in their strongest wavevector, and the other columns are the largest cell's. χ is from the net moment's mean square with nothing subtracted, so in a cell with a net moment it grows with the cell
T (K)  m, 384 spins  m, 1152 spins  m, 3840 spins  C (k_B a spin)  χ (μB/T a spin)  net moment / saturation  wavevector
0.918  0.888         0.880          0.876          1.16            504              0.876                    0 0 0
1.22   0.847         0.840          0.813          1.07            327              0.813                    0 0 0
1.62   0.789         0.752          0.803          1.17            240              0.803                    0 0 0
2      0.732         0.684          0.724          0.86            157              0.722                    0 0 0
2.65   0.590         0.509          0.527          1.10            61.4             0.515                    0 0 0
3.52   0.434         0.373          0.368          1.10            23.3             0.367                    0 0 0
4.67   0.411         0.312          0.201          1.09            1.56             0.102                    0 0.1 0
5.78   0.377         0.250          0.158          1.04            1.16             0.100                    0 0 0.125

Peaks in that Monte Carlo, polymorph F1
spins  peak of m's variance (K)  maximum of smoothed C (K)  its height (k_B a spin)
384    2.33                      1.14                       1.17
1152   2.64                      6.2                        1.24
3840   2.99                      3.78                       1.18
peak of m's variance for 8 sets of couplings drawn from the fit's errors, each cooled through half as many temperatures, 384 spins (K): 1.49, 2.19, 2.71, 4.58, 1.51, 0.84, 4.61, 3.05
their standard deviation (K): 1.41
m at the lowest temperature (0.453 K), from the smallest cell to the largest: 0.939, 0.947, 0.937
the largest cell's strongest wavevector at the 28 temperatures below the peak: 0 0 0 at 28
its highest m there: 0.943

The lowest order after its own relaxation in r²SCAN+U+D4, polymorph F1
state         atoms  volume (Å³ an atom)  space group  E (eV)        gap (eV)  moments (μB)
lowest order  60     10.843               P-1          -89197.36076  2.235     O |m| 0.00 to 0.15 V |m| 0.01 to 0.85


Our DFT code, the lowest of the runs with spin–orbit coupling, polymorph F1. Fully relativistic potentials give this energy a zero of its own.
  R²SCAN+U gives a shell that isn't half full too little orbital moment, in an f shell by several times, so its orbital and total
  moments here are unreliable
Magnetization: |M| = 3.9984 μB,  M = (+0.0616, -2.2230, +3.3229) μB
E sigma→0 (E₀):  -89138.452790 eV
--- Hubbard shell moments (per corrected site; Tr N in electrons; μ in μ_B) ---
  shell 0 (V): Tr N=3.0142  μ_S=(+0.0015, -0.0503, +0.0753)  μ_L=(-0.0001, +0.0004, -0.0011)  μ=(+0.0014, -0.0499, +0.0742)
  shell 1 (V): Tr N=2.9949  μ_S=(+0.0004, -0.0153, +0.0231)  μ_L=(-0.0001, +0.0001, -0.0003)  μ=(+0.0003, -0.0152, +0.0228)
  shell 2 (V): Tr N=2.9948  μ_S=(+0.0004, -0.0154, +0.0231)  μ_L=(-0.0001, +0.0001, -0.0003)  μ=(+0.0003, -0.0153, +0.0228)
  shell 3 (V): Tr N=3.0141  μ_S=(+0.0015, -0.0503, +0.0754)  μ_L=(-0.0001, +0.0004, -0.0011)  μ=(+0.0014, -0.0499, +0.0743)
  shell 4 (V): Tr N=2.9643  μ_S=(+0.0181, -0.6532, +0.9765)  μ_L=(-0.0019, +0.0113, -0.0162)  μ=(+0.0162, -0.6419, +0.9602)
  (the other shells' lines are left out)



Our DFT code, high-frequency dielectric tensor by linear response in HSE06, polymorph F1, and the hybrid's share of exact exchange
  5.540    0.361    0.045
  0.361    5.908   -0.355
  0.045   -0.355    5.889
3 / trace = 3 / 17.337 = 0.173
Our DFT code warned that the k-mesh looks too coarse for this response.

On the structure relaxed in r2SCAN+EpsX+D4, polymorph F1 (60 atoms, P-1, 10.693 Å³ an atom). The gaps are between the points of a coarse k-mesh, and so are upper limits
method and order              E (eV)        gap (eV)  net moment (μB)  moments (μB)
r2SCAN+EpsX+D4, lowest order  -89230.21531  2.814     4.0              O |m| 0.00 to 0.10 V |m| 0.00 to 0.73
HSE06+D4, lowest order        -89074.36105  2.539     4.0              V |m| 0.00 to 0.72

The lowest order's own cell after that relaxation, and its moments over 0.3 μB, polymorph F1
a =   7.2324  -0.0208  -0.0153  (Å; length 7.232)
b =   1.5516   8.6332   0.0060  (Å; length 8.772)
c =   2.1460   2.4473  10.2685  (Å; length 10.772)
element  fractional position   moment (μB)
V        0.7025 0.0233 0.6642  +0.73
V        0.2088 0.9908 0.6612  +0.72
V        0.2982 0.9772 0.3355  +0.73
V        0.7919 0.0097 0.3385  +0.72

Starting structure, polymorph F2 (state F2-1), as r²SCAN+rVV10 relaxed it
atoms  volume (Å³ an atom)
60     14.220

Our DFT code, linear response in r²SCAN+U, polymorph F2, in a first state, with U in = V 4.0 eV, cell repeated 1×1×1
Crystal: 60 atoms, lattice volume = 853.217 Å³
V (atom 42 and its equivalents): n₀ = 3.0849, χ₀ = -0.3704 eV⁻¹, χ = -0.1275 eV⁻¹, U = 5.145 eV
V (atom 44 and its equivalents): n₀ = 3.1437, χ₀ = -0.5112 eV⁻¹, χ = -0.1335 eV⁻¹, U = 5.535 eV
V (atom 46 and its equivalents): n₀ = 3.1037, χ₀ = -0.5128 eV⁻¹, χ = -0.1335 eV⁻¹, U = 5.541 eV
V (atom 47 and its equivalents): n₀ = 3.0942, χ₀ = -0.3675 eV⁻¹, χ = -0.1272 eV⁻¹, U = 5.142 eV
V (atom 48 and its equivalents): n₀ = 3.1520, χ₀ = -0.5120 eV⁻¹, χ = -0.1332 eV⁻¹, U = 5.554 eV
V (atom 49 and its equivalents): n₀ = 3.1366, χ₀ = -0.5095 eV⁻¹, χ = -0.1330 eV⁻¹, U = 5.554 eV

Our DFT code, linear response in r²SCAN+U, polymorph F2, in the lowest state of the search below, with U in = V 5.41 eV, cell repeated 1×1×1
Crystal: 60 atoms, lattice volume = 853.217 Å³
V (atom 42 and its equivalents): n₀ = 3.0367, χ₀ = -0.3578 eV⁻¹, χ = -0.1262 eV⁻¹, U = 5.130 eV
V (atom 44 and its equivalents): n₀ = 3.1031, χ₀ = -0.5037 eV⁻¹, χ = -0.1331 eV⁻¹, U = 5.530 eV
V (atom 46 and its equivalents): n₀ = 3.0640, χ₀ = -0.5113 eV⁻¹, χ = -0.1333 eV⁻¹, U = 5.549 eV
V (atom 47 and its equivalents): n₀ = 3.0466, χ₀ = -0.3556 eV⁻¹, χ = -0.1259 eV⁻¹, U = 5.131 eV
V (atom 48 and its equivalents): n₀ = 3.1118, χ₀ = -0.5046 eV⁻¹, χ = -0.1328 eV⁻¹, U = 5.548 eV
V (atom 49 and its equivalents): n₀ = 3.0964, χ₀ = -0.5066 eV⁻¹, χ = -0.1327 eV⁻¹, U = 5.562 eV

U by element, polymorph F2. The U used comes from the state before the last search, as the mean over that element's sites, and the last column is how far it moves when recalculated in that search's lowest state
element  U used (eV)  from             change (eV)
V        5.41         linear response  0.0

Occupation-matrix control in r²SCAN+U, polymorph F2, V with 1 electrons on four of the cell's twelve V ions, over which the whole cell's energy is shared, while the others start as they last ended: 5 of 5 starts converged (the shell has 5 high-spin fillings), and the lowest 5 are listed
start            above lowest (eV an ion)  gap (eV)  moments (μB)
↑ xz, ↓ none     0.0000                    2.90      V |m| 0.00 to 0.76
↑ xy, ↓ none     0.0000                    2.90      V |m| 0.00 to 0.76
↑ z2, ↓ none     0.0000                    2.90      V |m| 0.00 to 0.76
↑ x2-y2, ↓ none  0.0000                    2.90      V |m| 0.00 to 0.76
↑ yz, ↓ none     0.7175                    1.70      V |m| 0.00 to 0.71

Occupation-matrix control in r²SCAN+U, polymorph F2, V with 0 electrons on eight of the cell's twelve V ions, over which the whole cell's energy is shared, while the others start as they last ended: 1 of 1 starts converged (the shell has 1 high-spin filling), and the lowest 1 are listed
start           above lowest (eV an ion)  gap (eV)  moments (μB)
↑ none, ↓ none  0.0000                    2.90      V |m| 0.00 to 0.76

Our DFT code, U-ramping in r²SCAN+U, polymorph F2 (some columns)
ramp step   1: up U = 0.0000 eV  F+E_penalty+E_count = -89258.89335998 eV  (n_scf = 22, accepted)
ramp step   2: up U = 0.2500 eV  F+E_penalty+E_count = -89255.85559943 eV  (n_scf = 13, accepted)
ramp step   3: up U = 0.5000 eV  F+E_penalty+E_count = -89252.82646793 eV  (n_scf = 13, accepted)
ramp step   4: up U = 1.0000 eV  F+E_penalty+E_count = -89246.79246536 eV  (n_scf = 15, accepted)
ramp step   5: up U = 1.5000 eV  F+E_penalty+E_count = -89240.78877006 eV  (n_scf = 15, accepted)
ramp step   6: up U = 2.2500 eV  F+E_penalty+E_count = -89231.83643634 eV  (n_scf = 17, accepted)
ramp step   7: up U = 3.0000 eV  F+E_penalty+E_count = -89222.94507845 eV  (n_scf = 18, accepted)
ramp step   8: up U = 3.7500 eV  F+E_penalty+E_count = -89214.11319373 eV  (n_scf = 18, accepted)
ramp step   9: up U = 4.5000 eV  F+E_penalty+E_count = -89205.34057033 eV  (n_scf = 19, accepted)
ramp step  10: up U = 5.2500 eV  F+E_penalty+E_count = -89196.62791933 eV  (n_scf = 20, accepted)
ramp step  11: up U = 5.4100 eV  F+E_penalty+E_count = -89194.77710735 eV  (n_scf = 16, accepted)

The routes to the ground state at that U, polymorph F2. Each is named for its start, which the run is free to leave. The fillings tried have the nominal charge's count of electrons, or one within an electron of it. Where none of them beat the state that the search began with, an element's lowest filling is that state's
route                          E (eV)        gap (eV)  moments (μB)
lowest of all                  -89194.77711  2.901     V |m| 0.00 to 0.76
each element's lowest filling  -89194.77711  2.901     V |m| 0.00 to 0.76
Our code's search              -89194.7771   2.901     V |m| 0.00 to 0.76
U-ramping                      -89194.77711  2.901     V |m| 0.00 to 0.76

The state that goes on, after relaxation of the cell and atoms in r²SCAN+U+D4, polymorph F2
state      atoms  volume (Å³ an atom)  space group  E (eV)        gap (eV)  moments (μB)
filling 1  60     14.396               P-1          -89199.04411  2.954     O |m| 0.00 to 0.10 V |m| 0.00 to 0.78

The primitive cell to which the supercells and wavevectors below refer, and its spins, polymorph F2
a =   9.4218   0.0089   0.0274  (Å; length 9.422)
b =   3.4411   9.2296   0.0046  (Å; length 9.850)
c =   0.7634   3.1815   9.9365  (Å; length 10.461)
element  fractional position   moment (μB)
V        0.6537 0.2559 0.5556  +0.78
V        0.3467 0.7446 0.4440  +0.78
V        0.6888 0.0655 0.1200  +0.78
V        0.3115 0.9350 0.8797  +0.78

Collinear spin orders in r²SCAN+U, polymorph F2: the lowest 14 of 23, each against parallel spins in its own supercell (rows of the matrix on the primitive cell)
supercell    spins     above parallel (meV a primitive cell)  gap (eV)
110/020/001  uuuudddd  0.205                                  3.03
100/020/001  uuuudddd  0.824                                  3.03
100/011/002  uudddduu  1.112                                  3.02
101/010/002  uudddduu  1.253                                  3.05
101/011/002  uuuudddd  1.317                                  3.00
101/010/002  uuuddddu  1.476                                  3.00
101/010/002  uuuudddd  1.492                                  3.02
100/010/001  uuud      1.504                                  3.03
100/011/002  uuuudddd  1.617                                  2.99
101/011/002  uudddduu  1.665                                  3.03
100/010/001  udud      1.825                                  3.07
100/011/002  ududdudu  2.168                                  3.05
101/011/002  udduduud  2.192                                  3.07
100/020/001  uudddduu  2.208                                  3.05

The order that is called the lowest from here on, polymorph F2
uuuu in 100/010/001

Heisenberg fit, E = −Σ J s·s′ over pairs of unit spins within 7.18 Å, polymorph F2: 23 orders, rms energy 2.011 meV, rms miss of an order that is left out 0.046 meV
pair  distance (Å)  pairs a cell  J (meV)  error (meV)
V–V   4.49–4.49     1             0.475    0.007
V–V   5.21–5.21     1             0.018    0.006
V–V   5.39–5.39     2             0.251    0.003
V–V   5.54–5.54     2             0.041    0.003
V–V   5.61–5.61     2             0.244    0.003
V–V   6.07–6.07     1             0.081    0.007
V–V   6.53–6.54     2             0.112    0.004
V–V   6.99–6.99     1             0.019    0.007
V–V   7.03–7.03     1             0.002    0.006

Our DFT code, HSE06, polymorph F2, the lowest order, run in supercell 110/020/001
Crystal: 120 atoms, lattice volume = 1727.464 Å³
Magnetization: 8.0000 μB (492.0000 up, 484.0000 down)
Absolute magnetization: 10.0033 μB (∫|ρ↑−ρ↓|, with the PAW one-centre terms)
E sigma→0 (E₀):  -178132.965219 eV

Our DFT code, HSE06, polymorph F2, a rival (uuuudddd in 110/020/001), run in supercell 110/020/001
Crystal: 120 atoms, lattice volume = 1727.464 Å³
Magnetization: 0.0000 μB (488.0000 up, 488.0000 down)
Absolute magnetization: 9.9648 μB (∫|ρ↑−ρ↓|, with the PAW one-centre terms)
E sigma→0 (E₀):  -178132.964841 eV

That rival above the lowest order, polymorph F2. It is the closest among the orders that fit one supercell with the lowest, kept their moments before the hybrid and differ from it in the fitted pairs' alignments. The hybrid's difference is rounded to a hundredth of a meV
functional  meV a primitive cell
r²SCAN+U    0.205
HSE06       0.190

Classical Monte Carlo on the fitted couplings, without anisotropy, polymorph F2. The order parameter m is the root of the spins' share in their strongest wavevector, and the other columns are the largest cell's. χ is from the net moment's mean square with nothing subtracted, so in a cell with a net moment it grows with the cell
T (K)  m, 576 spins  m, 1536 spins  m, 4000 spins  C (k_B a spin)  χ (μB/T a spin)  net moment / saturation  wavevector
0.641  0.882         0.880          0.879          1.31            654              0.879                    0 0 0
0.851  0.839         0.837          0.835          0.92            445              0.835                    0 0 0
1.13   0.776         0.775          0.771          1.29            285              0.771                    0 0 0
1.5    0.673         0.674          0.665          1.22            160              0.665                    0 0 0
1.99   0.445         0.424          0.410          2.07            46               0.409                    0 0 0
2.46   0.247         0.165          0.115          0.85            1.22             0.070                    0.1 0.1 0
3.26   0.183         0.122          0.080          0.50            0.207            0.032                    0.1 0.1 0
4.33   0.168         0.108          0.071          0.28            0.0827           0.024                    0.1 0.1 0

Peaks in that Monte Carlo, polymorph F2
spins  peak of m's variance (K)  maximum of smoothed C (K)  its height (k_B a spin)
576    2.0                       1.99                       1.83
1536   2.04                      2                          1.86
4000   2.12                      2                          1.93
peak of m's variance for 8 sets of couplings drawn from the fit's errors, each cooled through half as many temperatures, 576 spins (K): 2.09, 2.08, 2.07, 2.09, 2.07, 2.05, 2.0, 2.09
their standard deviation (K): 0.03
m at the lowest temperature (0.0884 K), from the smallest cell to the largest: 0.985, 0.985, 0.985
the largest cell's strongest wavevector at the 46 temperatures below the peak: 0 0 0 at 46
its highest m there: 0.985

The lowest order after its own relaxation in r²SCAN+U+D4, polymorph F2
state         atoms  volume (Å³ an atom)  space group  E (eV)        gap (eV)  moments (μB)
lowest order  60     14.396               P-1          -89199.04411  2.954     O |m| 0.00 to 0.10 V |m| 0.00 to 0.78


Our DFT code, the lowest of the runs with spin–orbit coupling, polymorph F2. Fully relativistic potentials give this energy a zero of its own.
  R²SCAN+U gives a shell that isn't half full too little orbital moment, in an f shell by several times, so its orbital and total
  moments here are unreliable
Magnetization: |M| = 3.9984 μB,  M = (+2.2275, -1.0594, +3.1470) μB
E sigma→0 (E₀):  -89141.198038 eV
--- Hubbard shell moments (per corrected site; Tr N in electrons; μ in μ_B) ---
  shell 0 (V): Tr N=3.0161  μ_S=(+0.6282, -0.2986, +0.8869)  μ_L=(-0.0090, +0.0060, -0.0130)  μ=(+0.6192, -0.2927, +0.8738)
  shell 1 (V): Tr N=3.0161  μ_S=(+0.6281, -0.2986, +0.8869)  μ_L=(-0.0090, +0.0060, -0.0130)  μ=(+0.6192, -0.2927, +0.8738)
  shell 2 (V): Tr N=3.1003  μ_S=(+0.0208, -0.0098, +0.0295)  μ_L=(-0.0003, +0.0002, -0.0003)  μ=(+0.0204, -0.0096, +0.0293)
  shell 3 (V): Tr N=3.1003  μ_S=(+0.0208, -0.0098, +0.0296)  μ_L=(-0.0003, +0.0002, -0.0003)  μ=(+0.0204, -0.0096, +0.0293)
  shell 4 (V): Tr N=3.0584  μ_S=(-0.0001, +0.0000, -0.0000)  μ_L=(-0.0000, +0.0000, -0.0000)  μ=(-0.0001, +0.0000, -0.0001)
  (the other shells' lines are left out)



Our DFT code, high-frequency dielectric tensor by linear response in HSE06, polymorph F2, and the hybrid's share of exact exchange
  3.769    0.178   -0.098
  0.178    4.520    0.088
 -0.098    0.088    3.851
3 / trace = 3 / 12.141 = 0.247

On the structure relaxed in r2SCAN+EpsX+D4, polymorph F2 (60 atoms, P-1, 14.008 Å³ an atom). The gaps are between the points of a coarse k-mesh, and so are upper limits
method and order              E (eV)        gap (eV)  net moment (μB)  moments (μB)
r2SCAN+EpsX+D4, lowest order  -89217.22581  4.047     4.0              V |m| 0.00 to 0.71
HSE06+D4, lowest order        -89075.58249  2.836     4.0              V |m| 0.00 to 0.68

The lowest order's own cell after that relaxation, and its moments over 0.3 μB, polymorph F2
a =   9.3681   0.0068   0.0013  (Å; length 9.368)
b =   3.4195   9.0973   0.0242  (Å; length 9.719)
c =   0.7311   3.1673   9.8731  (Å; length 10.394)
element  fractional position   moment (μB)
V        0.6529 0.2555 0.5577  +0.70
V        0.3475 0.7450 0.4420  +0.70
V        0.6901 0.0651 0.1182  +0.71
V        0.3103 0.9355 0.8815  +0.71
